# A shear to the peak of the stress for S1: Ta3Al5Te12N2

Its self-consistent runs, the preliminary ones and those for corrections included. Energies and band edges depend on the cutoff and k-points, and different programs and functionals share no zero. A gap that is reported also takes in k-points off these meshes
| Program | Functional | Cutoff (eV) | Cell | Å³/atom | k-points | Energy (eV) | Band edges on its mesh (eV) | Pressure (GPa) | Largest force (eV/Å) |
| --- | --- | --- | --- | --- | --- | --- | --- | --- | --- |
| Our DFT code | r2scan+rvv10 | 500 | Al10Ta6N4Te24 | 29.704 | 10 | −234438.26074 | 7.0880 7.2900 | 0.006 | 0.0100 |
| Our DFT code | r2scan+rvv10 | 500 | Al10Ta6N4Te24 | 29.704 | 20 | −234438.26270 | 7.0967 7.2911 | 0.006 | 0.0130 |
| Our DFT code | r2scan+rvv10 | 500 | Al10Ta6N4Te24 | 29.704 | 19 | −234438.26212 | 7.0917 7.2905 | 0.006 | 0.0107 |
| Our DFT code | r2scan+rvv10 | 500 | Al10Ta6N4Te24 | 29.704 | 16 | −234438.25723 | 7.1017 7.2915 | −0.031 | 0.0016 |
| Our DFT code | r2scan+rvv10 | 500 | Al10Ta6N4Te24 | 30.001 | 16 | −234438.22078 | 6.9809 7.1782 | −0.369 | 0.0017 |
| Our DFT code | r2scan+rvv10 | 500 | Al10Ta6N4Te24 | 30.001 | 16 | −234438.22998 | 6.9595 7.1490 | −0.308 | 0.0011 |
| Our DFT code | r2scan+rvv10 | 500 | Al10Ta6N4Te24 | 30.001 | 16 | −234438.24540 | 6.9820 7.1529 | −0.160 | 0.0020 |
| Our DFT code | r2scan+rvv10 | 500 | Al10Ta6N4Te24 | 29.704 | 16 | −234438.25073 | 7.0969 7.2957 | −0.016 | 0.0008 |
| Our DFT code | r2scan+rvv10 | 500 | Al10Ta6N4Te24 | 29.704 | 16 | −234438.25582 | 7.0983 7.3054 | 0.007 | 0.0025 |
| Our DFT code | r2scan+rvv10 | 500 | Al10Ta6N4Te24 | 29.666 | 16 | −234438.25746 | 7.1166 7.3100 | 0.001 | 0.0010 |
| Our DFT code | r2scan+rvv10 | 500 | Al10Ta6N4Te24 | 29.552 | 16 | −234438.19409 | 7.1727 7.3757 | −0.043 | 0.0005 |
| Our DFT code | r2scan+rvv10 | 500 | Al10Ta6N4Te24 | 29.593 | 16 | −234438.19683 | 7.1511 7.3549 | −0.020 | 0.0011 |
| Our DFT code | r2scan+rvv10 | 500 | Al10Ta6N4Te24 | 29.583 | 16 | −234438.19717 | 7.1543 7.3607 | 0.004 | 0.0017 |
| Our DFT code | r2scan+rvv10 | 500 | Al10Ta6N4Te24 | 29.584 | 16 | −234438.19722 | 7.1541 7.3613 | 0.001 | 0.0008 |
| Our DFT code | r2scan+rvv10 | 500 | Al10Ta6N4Te24 | 29.474 | 16 | −234437.99461 | 7.1982 7.4178 | 0.246 | 0.0013 |
| Our DFT code | r2scan+rvv10 | 500 | Al10Ta6N4Te24 | 29.776 | 16 | −234438.00650 | 7.0728 7.2917 | −0.045 | 0.0013 |
| Our DFT code | r2scan+rvv10 | 500 | Al10Ta6N4Te24 | 29.772 | 16 | −234438.00737 | 7.0735 7.2951 | 0.002 | 0.0008 |
| Our DFT code | r2scan+rvv10 | 500 | Al10Ta6N4Te24 | 29.786 | 16 | −234438.00740 | 7.0671 7.2895 | 0.002 | 0.0019 |
| Our DFT code | r2scan+rvv10 | 500 | Al10Ta6N4Te24 | 29.987 | 16 | −234437.70293 | 6.9765 7.2347 | 0.101 | 0.0005 |
| Our DFT code | r2scan+rvv10 | 500 | Al10Ta6N4Te24 | 30.253 | 16 | −234437.71355 | 6.8594 7.1192 | −0.002 | 0.0014 |
| Our DFT code | r2scan+rvv10 | 500 | Al10Ta6N4Te24 | 30.232 | 16 | −234437.71404 | 6.8686 7.1278 | −0.001 | 0.0011 |
| Our DFT code | r2scan+rvv10 | 500 | Al10Ta6N4Te24 | 30.682 | 16 | −234437.34555 | 6.6947 6.9487 | −0.058 | 0.0008 |
| Our DFT code | r2scan+rvv10 | 500 | Al10Ta6N4Te24 | 30.372 | 16 | −234437.35385 | 6.8322 7.0788 | 0.006 | 0.0019 |
| Our DFT code | r2scan+rvv10 | 500 | Al10Ta6N4Te24 | 30.387 | 16 | −234437.35696 | 6.8251 7.0732 | −0.010 | 0.0010 |
| Our DFT code | r2scan+rvv10 | 500 | Al10Ta6N4Te24 | 30.381 | 16 | −234437.35707 | 6.8277 7.0762 | −0.003 | 0.0010 |
| Our DFT code | r2scan+rvv10 | 500 | Al10Ta6N4Te24 | 30.530 | 16 | −234436.92951 | 6.7819 7.0114 | 0.000 | 0.0005 |
| Our DFT code | r2scan+rvv10 | 500 | Al10Ta6N4Te24 | 30.471 | 16 | −234436.93300 | 6.8086 7.0311 | 0.011 | 0.0014 |
| Our DFT code | r2scan+rvv10 | 500 | Al10Ta6N4Te24 | 30.484 | 16 | −234436.93300 | 6.8025 7.0237 | 0.004 | 0.0017 |
| Our DFT code | r2scan+rvv10 | 500 | Al10Ta6N4Te24 | 30.587 | 16 | −234437.59673 | 6.6837 6.9569 | 0.428 | 0.0015 |
| Our DFT code | r2scan+rvv10 | 500 | Al10Ta6N4Te24 | 30.890 | 16 | −234437.79437 | 6.5685 6.8215 | 0.125 | 0.0017 |
| Our DFT code | r2scan+rvv10 | 500 | Al10Ta6N4Te24 | 30.972 | 16 | −234437.84628 | 6.5291 6.8298 | −0.016 | 0.0010 |
| Our DFT code | r2scan+rvv10 | 500 | Al10Ta6N4Te24 | 30.935 | 16 | −234437.84849 | 6.5462 6.8328 | −0.005 | 0.0015 |
| Our DFT code | r2scan+rvv10 | 500 | Al10Ta6N4Te24 | 30.931 | 16 | −234437.84854 | 6.5471 6.8353 | −0.001 | 0.0009 |
| Our DFT code | r2scan+rvv10 | 500 | Al10Ta6N4Te24 | 30.433 | 16 | −234437.15049 | 6.8156 7.0533 | −0.013 | 0.0008 |
| Our DFT code | r2scan+rvv10 | 500 | Al10Ta6N4Te24 | 30.410 | 16 | −234437.15104 | 6.8256 7.0644 | −0.002 | 0.0013 |
| Our DFT code | r2scan+rvv10 | 500 | Al10Ta6N4Te24 | 30.536 | 16 | −234437.62804 | 6.7231 6.9903 | 0.432 | 0.0020 |
| Our DFT code | r2scan+rvv10 | 500 | Al10Ta6N4Te24 | 30.910 | 16 | −234437.80269 | 6.5705 6.8174 | 0.101 | 0.0014 |
| Our DFT code | r2scan+rvv10 | 500 | Al10Ta6N4Te24 | 30.994 | 16 | −234437.83383 | 6.5299 6.8156 | −0.009 | 0.0018 |
| Our DFT code | r2scan+rvv10 | 500 | Al10Ta6N4Te24 | 30.974 | 16 | −234437.83474 | 6.5379 6.8155 | −0.003 | 0.0008 |
| Our DFT code | r2scan+rvv10 | 500 | Al10Ta6N4Te24 | 30.970 | 16 | −234437.83475 | 6.5391 6.8172 | −0.001 | 0.0010 |
| Our DFT code | r2scan+rvv10 | 500 | Al10Ta6N4Te24 | 30.522 | 16 | −234436.82878 | 6.7914 6.9890 | 0.085 | 0.0009 |
| Our DFT code | r2scan+rvv10 | 500 | Al10Ta6N4Te24 | 30.722 | 16 | −234437.68893 | 6.6476 6.8958 | 0.302 | 0.0015 |
| Our DFT code | r2scan+rvv10 | 500 | Al10Ta6N4Te24 | 31.300 | 16 | −234437.76742 | 6.4657 6.6042 | −0.068 | 0.0011 |
| Our DFT code | r2scan+rvv10 | 500 | Al10Ta6N4Te24 | 31.006 | 16 | −234437.83232 | 6.5310 6.8117 | −0.025 | 0.0014 |
| Our DFT code | r2scan+rvv10 | 500 | Al10Ta6N4Te24 | 30.974 | 16 | −234437.83374 | 6.5431 6.8165 | −0.001 | 0.0016 |
| Our DFT code | r2scan+rvv10 | 500 | Al10Ta6N4Te24 | 30.967 | 16 | −234437.83375 | 6.5451 6.8199 | 0.000 | 0.0019 |
